# More states and competing phases in DFT: Na3Li3In3Ga3Cu4C4

DFT here is VASP in r²SCAN+rVV10.

Na3Li3In3Ga3Cu4, as DFT relaxed it:
P1; a 4.919, b 8.662, c 13.434, α 99.2, β 99.0, γ 90.2
Na 0.988 0.552 0.114
Na 0.632 0.827 0.479
Na 0.528 0.749 0.226
Na 0.476 0.051 0.115
Na 0.122 0.321 0.474
Na 0.024 0.249 0.226
Li 0.145 0.012 0.518
Li 0.615 0.410 0.846
Li 0.462 0.368 0.056
Li 0.320 0.681 0.782
Li 0.645 0.513 0.510
Li 0.954 0.864 0.057
In 0.089 0.626 0.374
In 0.908 0.188 0.990
In 0.057 0.936 0.297
In 0.589 0.126 0.378
In 0.446 0.685 0.985
In 0.553 0.435 0.294
Ga 0.136 0.408 0.883
Ga 0.946 0.458 0.696
Ga 0.668 0.192 0.604
Ga 0.137 0.919 0.885
Ga 0.476 0.962 0.699
Ga 0.177 0.688 0.592
Cu 0.216 0.215 0.691
Cu 0.435 0.457 0.659
Cu 0.892 0.661 0.874
Cu 0.720 0.708 0.688
Cu 0.982 0.940 0.678
Cu 0.384 0.156 0.869
Cu 0.642 0.910 0.877
Cu 0.844 0.159 0.792
Na has 9 to 12 neighbours at 2.79–3.52 Å (uncounted ones from 3.27); Li has 7 to 10 neighbours at 2.46–3.14 Å (uncounted ones from 2.94); In has 8 to 14 neighbours at 2.61–3.55 Å (uncounted ones from 3.09); Ga has 10 to 13 neighbours at 2.41–3.35 Å (uncounted ones from 2.84); Cu has 8 to 11 neighbours at 2.41–3.16 Å (uncounted ones from 2.80).

The relaxation of Na3Li3In3Ga3Cu4 on the coarser k-mesh, printed by the script:
step   energy/eV  volume/Å³  force/(eV/Å)  pressure/GPa  cycles
   1  -333.34899    566.489         0.163        -1.072      96
   2   -333.3668    555.233        0.1645        -0.137      23
   3  -333.36693    555.233        0.1622         -0.08      83
   4  -333.34799     566.41        0.1657        -1.078      20
   5    -333.411        558        0.0658         0.006      23
   6  -333.41123    558.456        0.0419        -0.039      20
   7  -333.41487    557.932        0.0221         0.028      16

VASP's OSZICAR for Na3Li3In3Ga3Cu4, on the final 7×4×3 k-mesh:
       N       E                     dE             d eps       ncg     rms          rms(c)
DAV:   1    -0.333444009739E+03   -0.33344E+03   -0.13047E-02 19590   0.798E-02    0.181E+00
DAV:   2    -0.333443939038E+03    0.70701E-04   -0.19537E-04 21790   0.884E-02    0.171E+00
DAV:   3    -0.333442636984E+03    0.13021E-02   -0.76004E-04 22450   0.377E-01    0.289E-01
DAV:   4    -0.333442694156E+03   -0.57172E-04   -0.20349E-04 20010   0.126E-01    0.236E-01
DAV:   5    -0.333442703414E+03   -0.92581E-05   -0.58113E-05 19410   0.463E-02
   1 F= -.33344270E+03 E0= -.33342396E+03  d E =-.374808E-01

LiCuC2, as DFT relaxed it:
Cmmm; a 4.935, b 16.830, c 4.257, α 90.0, β 90.0, γ 90.0
Li 4j 0.000 0.616 0.500
Li 4i 0.000 0.867 0.000
Cu 4f 0.250 0.750 0.500
Cu 4i 0.500 0.775 0.000
C 4l 0.500 0.000 0.832
C 8o 0.250 0.000 0.332
C 4k 0.000 0.000 0.167
Li has 2 or 6 C at 2.35–2.41 Å; C–C contacts of 1.42–1.43 Å; Cu–Cu contacts of 2.47–2.49 Å.

The relaxation of LiCuC2 on the coarser k-mesh, printed by the script:
step   energy/eV  volume/Å³  force/(eV/Å)  pressure/GPa  cycles
   1  -137.07785    176.749        0.5475        -1.427      12
   2  -137.07065    180.296        0.5479        -2.605      14
   3  -137.11405    177.308        0.0562          0.03      13
   4  -137.11507    177.692        0.0053        -0.174      14
   5  -137.01706    177.692        0.5048        -0.072      14
   6  -137.00924    174.151        0.5383         1.353      13
   7   -137.0315    176.691        0.1135         1.738      10
   8  -137.00912    179.554        0.3715        -1.619      13
   9  -137.02863    178.479        0.0492        -0.755      14
  10  -137.03029    178.054        0.0052        -0.641      15
  11   -137.0322    176.956        0.0499        -0.256      14
  12  -137.03239    176.797         0.024        -0.194      16
  13  -137.03243    176.795        0.0008        -0.205      15

VASP's OSZICAR for LiCuC2, on the final 8×7×4 k-mesh:
       N       E                     dE             d eps       ncg     rms          rms(c)
DAV:   1    -0.138267092505E+03   -0.13827E+03   -0.85564E+00 13260   0.194E+01    0.768E+00
DAV:   2    -0.139148324466E+03   -0.88123E+00   -0.32560E+01 13972   0.373E+01    0.150E+01
DAV:   3    -0.137090806951E+03    0.20575E+01   -0.40000E+00 13556   0.229E+01    0.312E+00
DAV:   4    -0.137030032948E+03    0.60774E-01   -0.89411E-01 14488   0.708E+00    0.180E+00
DAV:   5    -0.137042508829E+03   -0.12476E-01   -0.12065E-01 12508   0.311E+00    0.970E-01
DAV:   6    -0.137041472564E+03    0.10363E-02   -0.27044E-02 12256   0.146E+00    0.204E-01
DAV:   7    -0.137042021179E+03   -0.54861E-03   -0.32647E-03 16872   0.547E-01    0.131E-01
DAV:   8    -0.137042037121E+03   -0.15943E-04   -0.89829E-04 12704   0.581E-01    0.957E-02
DAV:   9    -0.137042156156E+03   -0.11903E-03   -0.19022E-04 12596   0.242E-01    0.151E-02
DAV:  10    -0.137042141108E+03    0.15047E-04   -0.30734E-05 14880   0.549E-02    0.106E-02
DAV:  11    -0.137042168240E+03   -0.27132E-04   -0.11118E-05  9560   0.322E-02    0.752E-03
DAV:  12    -0.137042171628E+03   -0.33874E-05   -0.10285E-06  6680   0.110E-02
   1 F= -.13704217E+03 E0= -.13703243E+03  d E =-.194817E-01

NaCuC2, as DFT relaxed it:
Pm; a 4.956, b 4.282, c 19.420, α 90.0, β 90.0, γ 90.0
Na 1b 0.165 0.500 0.622
Na 1a 0.169 0.000 0.870
Na 1a 0.664 0.000 0.636
Na 1b 0.669 0.500 0.884
Na 1a 0.169 0.000 0.137
Na 1b 0.167 0.500 0.384
Na 1b 0.668 0.500 0.122
Na 1a 0.666 0.000 0.370
Cu 1b 0.916 0.500 0.753
Cu 1a 0.666 0.000 0.772
Cu 1b 0.416 0.500 0.753
Cu 1a 0.166 0.000 0.734
Cu 1a 0.165 0.000 0.272
Cu 1b 0.915 0.500 0.253
Cu 1a 0.666 0.000 0.234
Cu 1b 0.415 0.500 0.253
C 2c 0.163 0.833 0.003
C 2c 0.913 0.333 0.003
C 2c 0.663 0.833 0.003
C 2c 0.413 0.333 0.003
C 2c 0.913 0.333 0.503
C 2c 0.663 0.833 0.503
C 2c 0.413 0.333 0.503
C 2c 0.163 0.833 0.503
Na has 6 C at 2.68–3.22 Å; C–C contacts of 1.43 Å; Cu–Cu contacts of 2.48–2.50 Å.

The relaxation of NaCuC2 on the coarser k-mesh, printed by the script:
step   energy/eV  volume/Å³  force/(eV/Å)  pressure/GPa  cycles
   1  -266.52364    420.349         0.439        -1.461      18
   2   -266.5579    413.483        0.4241        -0.532      16
   3  -266.61693    411.925         0.055         0.007      14
   4  -266.62046    412.617        0.0146        -0.041      18
   5   -266.4061    412.617        0.4361         0.089      17
   6  -266.38017     405.59        0.4619         1.289      14
   7  -266.42395    412.311        0.0594         0.048      14
   8  -266.42404    412.077        0.0284         0.043      18

VASP's OSZICAR for NaCuC2, on the final 8×7×2 k-mesh:
       N       E                     dE             d eps       ncg     rms          rms(c)
DAV:   1    -0.289902840613E+03   -0.28990E+03   -0.47034E+01 17304   0.229E+01    0.127E+01
DAV:   2    -0.297949864299E+03   -0.80470E+01   -0.63088E+01 18200   0.509E+01    0.211E+01
DAV:   3    -0.266387213549E+03    0.31563E+02   -0.89234E+01 15576   0.255E+01    0.535E+00
DAV:   4    -0.266565175365E+03   -0.17796E+00   -0.49009E+00 15400   0.107E+01    0.236E+00
DAV:   5    -0.266534482566E+03    0.30693E-01   -0.64197E-01 16504   0.344E+00    0.146E+00
DAV:   6    -0.266502135149E+03    0.32347E-01   -0.12462E-01 14992   0.180E+00    0.112E+00
DAV:   7    -0.266460188807E+03    0.41946E-01   -0.47238E-02 16536   0.121E+00    0.703E-01
DAV:   8    -0.266452993486E+03    0.71953E-02   -0.30780E-02 15552   0.748E-01    0.394E-01
DAV:   9    -0.266447074343E+03    0.59191E-02   -0.85563E-02 16336   0.808E-01    0.307E-01
DAV:  10    -0.266446148156E+03    0.92619E-03   -0.33589E-03 14168   0.420E-01    0.159E-01
DAV:  11    -0.266445970247E+03    0.17791E-03   -0.12448E-03 16504   0.281E-01    0.113E-01
DAV:  12    -0.266446118740E+03   -0.14849E-03   -0.68704E-04 14544   0.107E-01    0.612E-02
DAV:  13    -0.266446121132E+03   -0.23919E-05   -0.61961E-05 13848   0.832E-02
   1 F= -.26644612E+03 E0= -.26642383E+03  d E =-.445784E-01

GaCu5, as DFT relaxed it:
P-62m; a 4.406, b 4.406, c 4.185, α 90.0, β 90.0, γ 120.0
Ga 1b 0.000 0.000 0.500
Cu 3f 0.665 0.000 0.000
Cu 2d 0.667 0.333 0.500
Ga has 12 neighbours at 2.54–2.56 Å; Cu has 12 neighbours at 2.54–2.56 Å.

The relaxation of GaCu5 on the coarser k-mesh, printed by the script:
step  energy/eV  volume/Å³  force/(eV/Å)  pressure/GPa  cycles
   1  -64.20687     71.645         0.019        -2.972      19
   2  -64.22171     70.193        0.0035         0.219      12
   3  -64.22157     70.278        0.0007         0.296      11
   4  -64.22084     70.471        0.0025        -0.485      12
   5  -64.22148     70.351        0.0007        -0.165      13

VASP's OSZICAR for GaCu5, on the final 8×9×9 k-mesh:
       N       E                     dE             d eps       ncg     rms          rms(c)
DAV:   1    -0.650239190733E+02   -0.65024E+02   -0.49373E+00  7952   0.370E+01    0.108E+01
DAV:   2    -0.644960439373E+02    0.52788E+00   -0.55921E+00  6848   0.529E+01    0.663E+00
DAV:   3    -0.642236419834E+02    0.27240E+00   -0.15088E+00  7680   0.352E+01    0.333E+00
DAV:   4    -0.641934898571E+02    0.30152E-01   -0.21721E-01  7568   0.997E+00    0.248E+00
DAV:   5    -0.641974511836E+02   -0.39613E-02   -0.35014E-02  6368   0.190E+00    0.249E+00
DAV:   6    -0.642061883971E+02   -0.87372E-02   -0.78025E-03  8176   0.265E+00    0.296E+00
DAV:   7    -0.641987918752E+02    0.73965E-02   -0.11064E-01  6608   0.606E+00    0.786E+00
DAV:   8    -0.642394856315E+02   -0.40694E-01   -0.32031E-01  7200   0.660E+00    0.222E+01
DAV:   9    -0.641927252617E+02    0.46760E-01   -0.98828E-01  6960   0.130E+01    0.803E+00
DAV:  10    -0.641953034723E+02   -0.25782E-02   -0.87484E-02  6736   0.433E+00    0.171E+00
DAV:  11    -0.641951477138E+02    0.15576E-03   -0.61288E-03  7584   0.103E+00    0.139E+00
DAV:  12    -0.641950070831E+02    0.14063E-03   -0.30021E-04  7088   0.198E-01    0.121E+00
DAV:  13    -0.641949075890E+02    0.99494E-04   -0.99362E-04  7200   0.375E-01    0.280E-01
DAV:  14    -0.641949084404E+02   -0.85139E-06   -0.62345E-05  7504   0.672E-02    0.178E-01
DAV:  15    -0.641949066008E+02    0.18396E-05   -0.23315E-05  7600   0.540E-02    0.393E-02
DAV:  16    -0.641949085584E+02   -0.19576E-05   -0.13073E-06  3920   0.114E-02    0.131E-02
DAV:  17    -0.641949086495E+02   -0.91053E-07   -0.38226E-07  3392   0.537E-03
   1 F= -.64194909E+02 E0= -.64189615E+02  d E =-.105867E-01
